# Excerpts of the DFT runs: CaAlSClO

Calculated with VASP (r²SCAN+rVV10).

The nominal charges in CaAlSClO are Ca +2, Al +3, S -2, Cl -1 and O -2.

VASP, the last line of OSZICAR for every state that had DFT:
polymorph S2, state S2, 60 atoms: 1 F= -.60777895E+03 E0= -.60777895E+03  d E =-.189092E-27
    E0 / atoms = -607.77895 / 60 = -10.12965 eV
polymorph S3, state S3, 60 atoms: 1 F= -.60764793E+03 E0= -.60764793E+03  d E =-.146610E-18
    E0 / atoms = -607.64793 / 60 = -10.12747 eV
polymorph S5, state S5, 60 atoms: 1 F= -.60763506E+03 E0= -.60763506E+03  d E =-.116029E-30
    E0 / atoms = -607.63506 / 60 = -10.12725 eV
polymorph S4, state S4, 60 atoms: 1 F= -.60762117E+03 E0= -.60762117E+03  d E =-.113319E-10
    E0 / atoms = -607.62117 / 60 = -10.12702 eV
polymorph S8, state S8, 60 atoms: 1 F= -.60757062E+03 E0= -.60757062E+03  d E =-.515293E-23
    E0 / atoms = -607.57062 / 60 = -10.12618 eV
polymorph S6, state S6, 60 atoms: 1 F= -.60755898E+03 E0= -.60755898E+03  d E =-.190197E-23
    E0 / atoms = -607.55898 / 60 = -10.12598 eV
polymorph S9, state S9, 60 atoms: 1 F= -.60753813E+03 E0= -.60753813E+03  d E =-.760894E-11
    E0 / atoms = -607.53813 / 60 = -10.12564 eV
polymorph S7, state S7, 60 atoms: 1 F= -.60751030E+03 E0= -.60751030E+03  d E =-.924678E-36
    E0 / atoms = -607.51030 / 60 = -10.12517 eV
polymorph S1, state S1, 20 atoms: 1 F= -.20245757E+03 E0= -.20245757E+03  d E =-.818147E-17
    E0 / atoms = -202.45757 / 20 = -10.12288 eV
polymorph S302, state S302, 20 atoms: 1 F= -.20230327E+03 E0= -.20230327E+03  d E =-.987710E-17
    E0 / atoms = -202.30327 / 20 = -10.11516 eV
polymorph S241, state S241, 20 atoms: 1 F= -.20223900E+03 E0= -.20223900E+03  d E =-.109410E-30
    E0 / atoms = -202.23900 / 20 = -10.11195 eV
The same for the competing phases that are in no reaction up to 1200 K:
AlCl3 (a lone molecule), 4 atoms: 1 F= -.29827064E+02 E0= -.29827064E+02  d E =-.351290E-11
    E0 / atoms = -29.82706 / 4 = -7.45677 eV

VASP's OSZICAR for state S2:
       N       E                     dE             d eps       ncg     rms          rms(c)
DAV:   1    -0.607807294301E+03   -0.60781E+03   -0.12789E+01  5850   0.108E+01    0.682E+00
DAV:   2    -0.607806073226E+03    0.12211E-02   -0.87088E-01  7080   0.395E+00    0.517E+00
DAV:   3    -0.607779264662E+03    0.26809E-01   -0.13285E-01  7140   0.132E+00    0.360E+00
DAV:   4    -0.607779118460E+03    0.14620E-03   -0.34644E-02  7065   0.631E-01    0.270E-01
DAV:   5    -0.607778945717E+03    0.17274E-03   -0.35023E-03  7065   0.247E-01    0.207E-01
DAV:   6    -0.607778986401E+03   -0.40683E-04   -0.12850E-03  7110   0.107E-01    0.161E-01
DAV:   7    -0.607778944367E+03    0.42033E-04   -0.37172E-04  6225   0.741E-02    0.811E-02
DAV:   8    -0.607778965069E+03   -0.20702E-04   -0.10471E-04  6060   0.275E-02    0.264E-02
DAV:   9    -0.607778954044E+03    0.11025E-04   -0.19139E-05  4080   0.301E-02
   1 F= -.60777895E+03 E0= -.60777895E+03  d E =-.189092E-27

VASP's OUTCAR for state S2, positions and forces, with the atoms in the order O O O O O O O O O O O O Al Al Al Al Al Al Al Al Al Al Al Al S S S S S S S S S S S S Cl Cl Cl Cl Cl Cl Cl Cl Cl Cl Cl Cl Ca Ca Ca Ca Ca Ca Ca Ca Ca Ca Ca Ca:
 POSITION                                       TOTAL-FORCE (eV/Angst)
 -----------------------------------------------------------------------------------
      2.51855      1.56550     14.63756         0.003235      0.000515      0.006179
      3.46719      9.48660      0.23620         0.002304      0.001036     -0.003163
     -1.26874      8.52186      0.50128         0.002452     -0.003907     -0.008050
     -2.22409      0.62299     14.95172        -0.000343     -0.000200      0.000698
     -0.72622      5.24642     14.98518         0.000335     -0.000279      0.002277
      2.62543      2.09422      0.10801         0.001668      0.003102     -0.001391
      3.06660     -1.23974     15.33403         0.001704     -0.004228     -0.007743
      1.86883      4.34205     14.95200         0.004613      0.000086      0.005434
     -1.62122     -2.14550     15.05210         0.006866      0.001883      0.007597
     -0.68094      5.79254      0.20628         0.002463     -0.000867     -0.003824
      1.97595      4.81613      0.20400         0.004417     -0.000006     -0.006810
     -1.42319      7.94968     15.01614         0.006453     -0.001670      0.006789
     -2.27157      9.95012      0.84209        -0.001324      0.004146     -0.003210
      4.54685     -0.98466     14.37920        -0.001900     -0.006087      0.004144
      5.38447      6.88950      0.80787        -0.000215     -0.002195     -0.000924
      4.22309      2.08100     14.36706        -0.002969      0.000309      0.002309
      4.30845      2.60813      0.46851        -0.004769     -0.005486     -0.005251
      1.21041      2.74839     14.38754        -0.002429     -0.001702     -0.000810
      2.18891     10.67111      0.62344        -0.002379     -0.000595     -0.003035
      0.91607      5.78088     14.40562        -0.001746      0.002320     -0.001672
      1.00131      6.24053      0.71590        -0.002598      0.000325      0.000967
     -2.09980      6.33177     14.61138         0.001580      0.004949      0.003475
      1.34246      3.18899      0.72974        -0.004244     -0.004078      0.002252
      0.05038     -1.73931     14.51715        -0.005376     -0.000740     -0.001406
      4.15081     -0.91907     12.24337        -0.008306     -0.000768     -0.002836
     -2.35783     10.47015      2.94336         0.008177      0.002707      0.003297
      4.51935      2.60804     12.27575        -0.000410      0.019075      0.006298
      4.67096      6.89986      2.87306        -0.008206     -0.015615     -0.007577
      0.59109      2.77754     12.32360        -0.000159      0.000114     -0.000506
      4.81218      3.59849      2.28042        -0.001414      0.007652      0.022761
      0.66663      6.59585     12.38495        -0.009333     -0.014168      0.001559
      4.02033     -0.15251      2.67620        -0.012099     -0.011066      0.011772
     -3.17248      5.90525     12.82771         0.002732      0.000140     -0.018631
      1.14088      6.81964      2.79286        -0.000772      0.000318      0.001451
      0.16478     -1.38238     12.41083         0.009764      0.012751     -0.005744
      1.04210      2.93995      2.87022         0.008371      0.008732     -0.003830
      1.80727      8.05154      9.15134         0.003909      0.001875     -0.000781
     -2.89097      8.59547      6.08437         0.004707      0.002806      0.001397
     -0.05179      1.42454      5.99772        -0.003968     -0.001516      0.000958
     -2.05742      5.19322      6.03617         0.003981      0.005470     -0.004123
      4.64533      0.88369      9.05190        -0.005014     -0.002321     -0.000682
      3.83849      4.30427      9.14021        -0.004161     -0.004897      0.003752
      0.15209      3.65711      9.14051         0.000644      0.000716      0.001716
      0.70263      9.41402      5.58869         0.002361     -0.000997      0.001852
      1.10563      0.08851      9.54026        -0.002669      0.001031     -0.001005
      1.60032      5.82988      6.02517        -0.000159      0.000972     -0.002038
     -2.00442      7.23058      9.65033         0.001444      0.002110     -0.001495
      3.79269      2.28562      5.49837        -0.002312     -0.002122      0.001990
     -0.73345      7.25084      4.77162         0.000792      0.000521      0.007872
     -1.09227      0.76219     11.24678        -0.000455     -0.010383      0.008327
      3.56185      6.63553      7.65508         0.000399      0.000342     -0.000539
     -1.78961      2.85068      7.49811         0.000583     -0.000476      0.001142
      5.97347      1.66247      3.64021         0.004297     -0.002067     -0.004332
     -1.21082      4.76968     11.30538         0.002926     -0.002648     -0.000157
      2.02489      0.57794      4.35986        -0.003765      0.003762      0.008315
      2.50763      2.25346     10.40448        -0.000306     -0.000242     -0.007662
      2.93648      4.78506      3.83592        -0.003237      0.001421      0.002433
      3.17394      7.89460     11.49334        -0.001963      0.002690     -0.000218
      2.88221      8.78711      3.85512         0.003290      0.011452     -0.010899
     -0.22902      8.94097     10.80713         0.002533     -0.004003     -0.008668
 -----------------------------------------------------------------------------------
    total drift:                                0.003494     -0.002122     -0.001441
